# The insertion of one atom for F1-1: BaSrHgPbO4

Its self-consistent runs, the preliminary ones and those for corrections included. Energies and band edges depend on the cutoff and k-points, and different programs and functionals share no zero
| Program | Functional | Cutoff (eV) | Cell | Å³/atom | k-points | Energy (eV) | Pressure (GPa) | Largest force (eV/Å) |
| --- | --- | --- | --- | --- | --- | --- | --- | --- |
| VASP | r2scan+rvv10 | 600 | Ba2Sr2Pb2Hg2O8H1 | 18.548 | 7 | −382.85021 | 1.219 | 6.4742 |
| VASP | r2scan+rvv10 (spin) | 600 | Ba2Sr2Pb2Hg2O8H1 | 18.548 | 7 | −382.88019 | 1.442 | 6.4923 |
| VASP | r2scan+rvv10 (spin) | 600 | Ba2Sr2Pb2Hg2O8H1 | 18.548 | 7 | −382.88019 | 1.443 | 6.4924 |
| VASP | r2scan+rvv10 (spin) | 600 | Ba2Sr2Pb2Hg2O8H1 | 18.729 | 7 | −383.21357 | 0.055 | 0.0299 |
| VASP | r2scan+rvv10 | 600 | Ba2Sr2Pb2Hg2O8H1 | 18.726 | 7 | −383.05128 | 0.889 | 0.7403 |
| VASP | r2scan+rvv10 (spin) | 600 | Ba2Sr2Pb2Hg2O8H1 | 18.726 | 7 | −383.10920 | 0.966 | 0.7097 |
| VASP | r2scan+rvv10 (spin) | 600 | Ba2Sr2Pb2Hg2O8H1 | 18.726 | 7 | −383.10920 | 0.963 | 0.7099 |
| VASP | r2scan+rvv10 (spin) | 600 | Ba2Sr2Pb2Hg2O8H1 | 18.857 | 7 | −383.19867 | 0.029 | 0.0154 |
| VASP | r2scan+rvv10 (spin) | 600 | Ba2Sr2Pb2Hg2O8H1 | 18.727 | 7 | −383.21413 | 0.064 | 0.0098 |
| VASP | r2scan+rvv10 (spin) | 600 | Ba2Sr2Pb2Hg2O8H1 | 18.727 | 19 | −383.21988 | 0.033 | 0.0104 |
| VASP | r2scan+rvv10 | 600 | Ba2Sr2Pb2Hg2O8 | 19.252 | 7 | −380.12446 | −0.011 | 0.0019 |
| VASP | r2scan+rvv10 | 600 | Ba2Sr2Pb2Hg2O8 | 19.252 | 19 | −380.12888 | −0.017 | 0.0041 |
| VASP | r2scan+rvv10 (spin) | 600 | Ba2Sr2Pb2Hg2O8 | 19.257 | 7 | −380.12439 | −0.022 | 0.0123 |
| VASP | r2scan+rvv10 (spin) | 600 | Ba2Sr2Pb2Hg2O8 | 19.257 | 7 | −380.12436 | 0.004 | 0.0120 |
| VASP | r2scan+rvv10 | 600 | Ba2Sr2Pb2Hg2O8 | 19.257 | 19 | −380.12877 | −0.002 | 0.0105 |
